# Local structure and the atoms' vibrations: RbMgAuBr4, polymorph S1

The nominal charges in RbMgAuBr4 are Rb +1, Mg +2, Au +1 and Br -1.

Local structure and the atoms' vibrations of polymorph S1: near contacts, from the learned potential's harmonic phonons
| Pair | Contacts in the primitive cell | Mean length (Å) | Static variance (Å²) | Thermal σ² at 20 K (Å²) | At 300 K | Range of lengths (Å) | Range of σ² at 300 K |
| --- | --- | --- | --- | --- | --- | --- | --- |
| Mg–Br | 24 | 2.673 | 0.0033 | 0.0046 | 0.0124 | 2.589 to 2.770 | 0.0084 to 0.0191 |
| Rb–Br from 3.30 Å | 32 | 3.584 | 0.0331 | 0.0062 | 0.0427 | 3.299 to 4.006 | 0.0178 to 0.0733 |
| Rb–Br from 4.28 Å | 4 | 4.328 | 0.0028 | 0.0078 | 0.0660 | 4.275 to 4.380 | 0.0585 to 0.0735 |
| Au–Br | 8 | 2.405 | 0.0001 | 0.0013 | 0.0027 | 2.392 to 2.416 | 0.0025 to 0.0029 |
| Rb–Au from 3.45 Å | 4 | 3.537 | 0.0081 | 0.0046 | 0.0323 | 3.447 to 3.627 | 0.0245 to 0.0401 |
| Rb–Au from 3.99 Å | 12 | 4.187 | 0.0288 | 0.0060 | 0.0508 | 3.990 to 4.448 | 0.0448 to 0.0608 |

The atoms' vibrations in S1, where β is the reduced partition function ratio for a nominal isotope one unit heavier than the element's mean mass
| Element | Kinetic energy at 300 K (meV) | Mean force constant (N/m) | 1000 ln β per mass unit at 300 K | At 600 K |
| --- | --- | --- | --- | --- |
| Mg | 42.46 | 73 | 5.63 | 1.43 |
| Br | 39.90 | 72 | 0.54 | 0.14 |
| Rb | 39.13 | 24 | 0.16 | 0.04 |
| Au | 39.56 | 125 | 0.15 | 0.04 |

Limits and warnings
The motion is harmonic, so the peaks are symmetric. These values have no error bar of their own.
In S1 48% of the rms force at 600 K isn't harmonic, so its values at that temperature and above are rough.
For Rb in S1 42% of the rms force isn't harmonic at 300 K, so that element's motion is rough from there.
No separate long-range electric term is added to the phonons, so the splitting of longitudinal from transverse optical modes is missing at Γ and rough near it.

Wall time and hardware
The phonons, the pair distributions and the neutron spectra together, in the learned potential, for S1 (28 atoms in the cell): 15 s on one H100 and 20 CPU cores, both shared with up to five other calculations.
